# A pull to the peak of the stress for S4: Ba5Mg4Br18

Its self-consistent runs, the preliminary ones and those for corrections included. Energies and band edges depend on the cutoff and k-points, and different programs and functionals share no zero. A gap that is reported also takes in k-points off these meshes
| Program | Functional | Cutoff (eV) | Cell | Å³/atom | k-points | Energy (eV) | Band edges on its mesh (eV) | Pressure (GPa) | Largest force (eV/Å) |
| --- | --- | --- | --- | --- | --- | --- | --- | --- | --- |
| Our DFT code | r2scan+rvv10 | 500 | Ba5Mg4Br18 | 30.359 | 10 | −87819.67335 | 3.5492 8.3725 | 0.005 | 0.0049 |
| Our DFT code | r2scan+rvv10 | 500 | Ba5Mg4Br18 | 30.359 | 26 | −87819.67347 | 3.5492 8.3725 | 0.005 | 0.0049 |
| Our DFT code | r2scan+rvv10 | 500 | Ba5Mg4Br18 | 30.491 | 10 | −87819.66628 | 3.4933 8.3090 | −0.087 | 0.0003 |
| Our DFT code | r2scan+rvv10 | 500 | Ba5Mg4Br18 | 30.797 | 10 | −87819.65584 | 3.3836 8.1769 | −0.342 | 0.0016 |
| Our DFT code | r2scan+rvv10 | 500 | Ba5Mg4Br18 | 30.797 | 10 | −87819.65433 | 3.3898 8.1808 | −0.383 | 0.0005 |
| Our DFT code | r2scan+rvv10 | 500 | Ba5Mg4Br18 | 30.490 | 10 | −87819.65858 | 3.4995 8.3171 | −0.045 | 0.0018 |
| Our DFT code | r2scan+rvv10 | 500 | Ba5Mg4Br18 | 30.490 | 10 | −87819.65808 | 3.4882 8.3080 | −0.085 | 0.0009 |
| Our DFT code | r2scan+rvv10 | 500 | Ba5Mg4Br18 | 30.490 | 10 | −87819.65659 | 3.5176 8.3082 | −0.093 | 0.0014 |
| Our DFT code | r2scan+rvv10 | 500 | Ba5Mg4Br18 | 30.482 | 10 | −87819.66735 | 3.4901 8.3135 | −0.080 | 0.0009 |
| Our DFT code | r2scan+rvv10 | 500 | Ba5Mg4Br18 | 30.831 | 10 | −87819.58905 | 3.3516 8.1499 | −0.243 | 0.0004 |
| Our DFT code | r2scan+rvv10 | 500 | Ba5Mg4Br18 | 30.841 | 10 | −87819.59007 | 3.3473 8.1472 | −0.242 | 0.0010 |
| Our DFT code | r2scan+rvv10 | 500 | Ba5Mg4Br18 | 30.838 | 10 | −87819.59009 | 3.3480 8.1482 | −0.238 | 0.0018 |
| Our DFT code | r2scan+rvv10 | 500 | Ba5Mg4Br18 | 31.257 | 10 | −87819.41882 | 3.2287 7.9562 | −0.333 | 0.0007 |
| Our DFT code | r2scan+rvv10 | 500 | Ba5Mg4Br18 | 31.244 | 10 | −87819.41908 | 3.2304 7.9606 | −0.327 | 0.0004 |
| Our DFT code | r2scan+rvv10 | 500 | Ba5Mg4Br18 | 31.251 | 10 | −87819.41909 | 3.2283 7.9581 | −0.331 | 0.0004 |
| Our DFT code | r2scan+rvv10 | 500 | Ba5Mg4Br18 | 31.602 | 10 | −87819.20859 | 3.1384 7.7917 | −0.378 | 0.0009 |
| Our DFT code | r2scan+rvv10 | 500 | Ba5Mg4Br18 | 31.602 | 10 | −87819.21154 | 3.1370 7.7895 | −0.373 | 0.0012 |
| Our DFT code | r2scan+rvv10 | 500 | Ba5Mg4Br18 | 31.614 | 10 | −87819.21159 | 3.1333 7.7862 | −0.379 | 0.0009 |
| Our DFT code | r2scan+rvv10 | 500 | Ba5Mg4Br18 | 31.925 | 10 | −87818.99484 | 3.0535 7.6250 | −0.393 | 0.0010 |
| Our DFT code | r2scan+rvv10 | 500 | Ba5Mg4Br18 | 31.935 | 10 | −87818.99571 | 3.0512 7.6201 | −0.385 | 0.0013 |
| Our DFT code | r2scan+rvv10 | 500 | Ba5Mg4Br18 | 32.207 | 10 | −87818.78773 | 2.9820 7.4647 | −0.378 | 0.0011 |
| Our DFT code | r2scan+rvv10 | 500 | Ba5Mg4Br18 | 32.228 | 10 | −87818.78783 | 2.9768 7.4576 | −0.382 | 0.0005 |
| Our DFT code | r2scan+rvv10 | 500 | Ba5Mg4Br18 | 32.474 | 10 | −87818.57763 | 2.9148 7.3194 | −0.396 | 0.0005 |
| Our DFT code | r2scan+rvv10 | 500 | Ba5Mg4Br18 | 32.500 | 10 | −87818.57798 | 2.9112 7.3148 | −0.410 | 0.0014 |
| Our DFT code | r2scan+rvv10 | 500 | Ba5Mg4Br18 | 32.729 | 10 | −87818.65773 | 2.7954 7.4419 | −0.292 | 0.0012 |
| Our DFT code | r2scan+rvv10 | 500 | Ba5Mg4Br18 | 32.747 | 10 | −87818.68975 | 2.7703 7.4380 | −0.353 | 0.0015 |
| Our DFT code | r2scan+rvv10 | 500 | Ba5Mg4Br18 | 32.554 | 10 | −87818.69684 | 2.8225 7.5058 | −0.223 | 0.0021 |
| Our DFT code | r2scan+rvv10 | 500 | Ba5Mg4Br18 | 32.568 | 10 | −87818.69689 | 2.8190 7.5011 | −0.235 | 0.0004 |
| Our DFT code | r2scan+rvv10 | 500 | Ba5Mg4Br18 | 32.566 | 10 | −87818.69691 | 2.8207 7.5019 | −0.233 | 0.0027 |
| Our DFT code | r2scan+rvv10 | 500 | Ba5Mg4Br18 | 32.369 | 10 | −87818.68409 | 2.9419 7.3811 | −0.392 | 0.0014 |
| Our DFT code | r2scan+rvv10 | 500 | Ba5Mg4Br18 | 32.366 | 10 | −87818.68408 | 2.9432 7.3815 | −0.390 | 0.0004 |
| Our DFT code | r2scan+rvv10 | 500 | Ba5Mg4Br18 | 32.621 | 10 | −87818.71939 | 2.8463 7.4408 | −0.323 | 0.0004 |
| Our DFT code | r2scan+rvv10 | 500 | Ba5Mg4Br18 | 32.557 | 10 | −87818.75055 | 2.8548 7.4681 | −0.322 | 0.0013 |
| Our DFT code | r2scan+rvv10 | 500 | Ba5Mg4Br18 | 32.395 | 10 | −87818.75605 | 2.9003 7.5269 | −0.209 | 0.0011 |
| Our DFT code | r2scan+rvv10 | 500 | Ba5Mg4Br18 | 32.409 | 10 | −87818.75620 | 2.8980 7.5238 | −0.222 | 0.0008 |
| Our DFT code | r2scan+rvv10 | 500 | Ba5Mg4Br18 | 32.409 | 10 | −87818.75623 | 2.8981 7.5245 | −0.223 | 0.0024 |
| Our DFT code | r2scan+rvv10 | 500 | Ba5Mg4Br18 | 32.435 | 10 | −87818.63138 | 2.9264 7.3463 | −0.398 | 0.0010 |
| Our DFT code | r2scan+rvv10 | 500 | Ba5Mg4Br18 | 32.563 | 10 | −87818.74872 | 2.8744 7.4457 | −0.340 | 0.0014 |
| Our DFT code | r2scan+rvv10 | 500 | Ba5Mg4Br18 | 32.458 | 10 | −87818.77950 | 2.8983 7.4859 | −0.305 | 0.0018 |
| Our DFT code | r2scan+rvv10 | 500 | Ba5Mg4Br18 | 32.316 | 10 | −87818.78448 | 2.9409 7.5387 | −0.203 | 0.0010 |
| Our DFT code | r2scan+rvv10 | 500 | Ba5Mg4Br18 | 32.325 | 10 | −87818.78466 | 2.9397 7.5376 | −0.211 | 0.0012 |
| Our DFT code | r2scan+rvv10 | 500 | Ba5Mg4Br18 | 32.327 | 10 | −87818.78468 | 2.9396 7.5374 | −0.214 | 0.0004 |
